# Excerpts of the magnetic runs: ErAs3O9 (part 3 of 3)

These runs are our DFT code's, and start from VASP's structure. Unless another functional is named they are based on r²SCAN, with a Hubbard U where the polymorph has one.

The nominal charges in ErAs3O9 are Er +3, As +5 and O -2.

No Monte Carlo for polymorph S5, as the fit doesn't determine the couplings: the orders' rms energy is under a tenth of a meV
range of the orders' energies, a spin, over k_B (K): 0.101

The lowest order after its own relaxation in r²SCAN+U+D4, polymorph S5
state         atoms  volume (Å³ an atom)  space group  E (eV)         gap (eV)  moments (μB)
lowest order  52     11.364               R-3m         -127247.00286  4.095     Er +2.97,-2.97,-2.97,+2.97



Our DFT code, the run with spin–orbit coupling, polymorph S5. Fully relativistic potentials give this energy a zero of its own.
  R²SCAN+U gives a shell that isn't half full too little orbital moment, in an f shell by several times, so its orbital and total
  moments here are unreliable
Magnetization: |M| = 0.0000 μB,  M = (-0.0000, -0.0000, +0.0000) μB
E sigma→0 (E₀):  -127116.367839 eV
--- Hubbard shell moments (per corrected site; Tr N in electrons; μ in μ_B) ---
  shell 0 (Er): Tr N=10.9963  μ_S=(+2.8983, -0.0000, +0.0000)  μ_L=(+1.0552, +0.0000, +0.0002)  μ=(+3.9535, -0.0000, +0.0003)
  shell 1 (Er): Tr N=10.9962  μ_S=(-2.8983, -0.0000, +0.0000)  μ_L=(-1.0561, -0.0000, +0.0000)  μ=(-3.9545, -0.0000, +0.0000)
  shell 2 (Er): Tr N=10.9973  μ_S=(-2.9006, -0.0000, +0.0000)  μ_L=(-0.9660, -0.0000, -0.0000)  μ=(-3.8666, -0.0000, -0.0000)
  shell 3 (Er): Tr N=10.9973  μ_S=(+2.9006, -0.0000, +0.0000)  μ_L=(+0.9660, +0.0000, -0.0000)  μ=(+3.8666, -0.0000, -0.0000)

Our DFT code, high-frequency dielectric tensor by linear response in HSE06, polymorph S5, and the hybrid's share of exact exchange
  3.605   -0.000    0.000
 -0.000    3.605    0.000
  0.000    0.000    3.111
3 / trace = 3 / 10.322 = 0.291
Our DFT code warned that the k-mesh looks too coarse for this response.

On the structure relaxed in r2SCAN+EpsX+D4, polymorph S5 (52 atoms, R-3m, 11.064 Å³ an atom). The gaps are between the points of a coarse k-mesh, and so are upper limits
method and order                E (eV)         gap (eV)  net moment (μB)  moments (μB)
r2SCAN+EpsX+D4, lowest order    -127202.18138  7.447     0.0              Er +2.98,-2.98,-2.98,+2.98
r2SCAN+EpsX+D4, parallel spins  -127202.18136  7.43      12.0             Er +2.98,+2.98,+2.98,+2.98
HSE06+D4, lowest order          -127064.36114  5.687     0.0              Er +2.97,-2.97,-2.97,+2.97

The lowest order's own cell after that relaxation, and its moments over 0.3 μB, polymorph S5
a =  -8.2530  -0.0000  -0.0000  (Å; length 8.253)
b =   4.1265  -7.1473  -0.0000  (Å; length 8.253)
c =   4.1265   2.3824   9.7533  (Å; length 10.855)
element  fractional position   moment (μB)
Er       0.5000 0.2499 0.7507  +2.98
Er       0.4989 0.7493 0.2490  -2.98
Er       0.1656 0.0827 0.2490  -2.98
Er       0.8333 0.9166 0.7507  +2.98

Starting structure, polymorph S6, as r²SCAN+rVV10 relaxed it
atoms  volume (Å³ an atom)
52     11.301

Our DFT code, linear response in r²SCAN+U, polymorph S6, in a first state, with U in = Er 4.0 eV, cell repeated 1×1×1
Crystal: 52 atoms, lattice volume = 587.628 Å³
Er (atom 48 and its equivalents): n₀ = 10.9969, χ₀ = -0.0127 eV⁻¹, χ = -0.0126 eV⁻¹, U = 0.696 eV
Er (atom 49 and its equivalents): n₀ = 10.9964, χ₀ = -0.0127 eV⁻¹, χ = -0.0125 eV⁻¹, U = 0.712 eV
Er (atom 51 and its equivalents): n₀ = 10.9959, χ₀ = -0.0123 eV⁻¹, χ = -0.0122 eV⁻¹, U = 0.841 eV

Mean energy of the shell's filled levels (eV), polymorph S6, and the U at which r²SCAN+U meets HSE06: U in + (HSE06 − at U in) / (at U in + 1 − at U in)
element  measured from                      HSE06   at U in  at U in + 1  U (eV)
Er       the mean of the filled O p levels  -0.885  -1.242   -1.795       3.35

Our DFT code, linear response in r²SCAN+U, polymorph S6, in the lowest state of the search below, with U in = Er 3.35 eV, cell repeated 1×1×1
Crystal: 52 atoms, lattice volume = 587.628 Å³
Er (atom 48 and its equivalents): n₀ = 10.9997, χ₀ = -0.0144 eV⁻¹, χ = -0.0142 eV⁻¹, U = 0.552 eV
Er (atom 49 and its equivalents): n₀ = 10.9992, χ₀ = -0.0143 eV⁻¹, χ = -0.0142 eV⁻¹, U = 0.548 eV
Er (atom 50 and its equivalents): n₀ = 10.9992, χ₀ = -0.0143 eV⁻¹, χ = -0.0142 eV⁻¹, U = 0.548 eV
Er (atom 51 and its equivalents): n₀ = 10.9985, χ₀ = -0.0138 eV⁻¹, χ = -0.0137 eV⁻¹, U = 0.622 eV

Mean energy of the shell's filled levels (eV), polymorph S6, and the U at which r²SCAN+U meets HSE06: U in + (HSE06 − at U in) / (at U in + 1 − at U in)
element  measured from                      HSE06   at U in  at U in + 1  U (eV)
Er       the mean of the filled O p levels  -0.885  -0.881   -1.437       3.36

U by element, polymorph S6. The U used comes from the state before the last search, as the mean over that element's sites, and the last column is how far it moves when recalculated in that search's lowest state
element  U used (eV)  from              change (eV)
Er       3.35         matched to HSE06  0.01

Occupation-matrix control in r²SCAN+U, polymorph S6, Er with 11 electrons: 63 of 63 starts converged, and the lowest 40 end within 1 meV an ion of each other.
  
above lowest (eV an ion)  gap (eV)  moments (μB)
0.0000                    4.17      Er |m| 2.97 to 2.97

Our DFT code, U-ramping in r²SCAN+U, polymorph S6 (some columns)
ramp step   1: up U = 0.0000 eV  F+E_penalty+E_count = -127241.59184344 eV  (n_scf = 69, accepted)
ramp step   2: up U = 0.2500 eV  F+E_penalty+E_count = -127241.48302505 eV  (n_scf = 16, accepted)
ramp step   3: up U = 0.5000 eV  F+E_penalty+E_count = -127241.37540783 eV  (n_scf = 16, accepted)
ramp step   4: up U = 1.0000 eV  F+E_penalty+E_count = -127241.16354601 eV  (n_scf = 18, accepted)
ramp step   5: up U = 1.5000 eV  F+E_penalty+E_count = -127240.95582825 eV  (n_scf = 17, accepted)
ramp step   6: up U = 2.2500 eV  F+E_penalty+E_count = -127240.65119729 eV  (n_scf = 18, accepted)
ramp step   7: up U = 3.0000 eV  F+E_penalty+E_count = -127240.35392510 eV  (n_scf = 18, accepted)
ramp step   8: up U = 3.3500 eV  F+E_penalty+E_count = -127240.21744784 eV  (n_scf = 15, accepted)

The routes to the ground state at that U, polymorph S6. Each is named for its start, which the run is free to leave. The fillings tried have the nominal charge's count of electrons, or one within an electron of it. Where none of them beat the state that the search began with, an element's lowest filling is that state's
route                          E (eV)         gap (eV)  moments (μB)
lowest of all                  -127242.11103  4.17      Er +2.97,+2.97,+2.97,+2.97
each element's lowest filling  -127242.11102  4.17      Er +2.97,+2.97,+2.97,+2.97
Our code's search              -127240.15985  0.0       Er +2.94,+2.97,+2.97,+2.97
U-ramping                      -127240.20435  0.0       Er +2.94,+2.97,+2.97,+2.97

Unlike fillings after relaxation of the cell and atoms in r²SCAN+U+D4, polymorph S6. The spin orders are calculated on filling 1
state      atoms  volume (Å³ an atom)  space group  E (eV)         gap (eV)  moments (μB)
filling 1  52     11.397               P-3m1        -127247.05308  4.196     Er +2.97,+2.97,+2.97,+2.97
filling 2  52     11.397               P-3m1        -127247.05308  4.196     Er +2.97,+2.97,+2.97,+2.97

The primitive cell to which the supercells and wavevectors below refer, and its spins, polymorph S6
a =   8.3533   0.0009  -0.0018  (Å; length 8.353)
b =  -4.1759   7.2349   0.0009  (Å; length 8.354)
c =  -0.0021   0.0001   9.8055  (Å; length 9.806)
element  fractional position   moment (μB)
Er       0.0006 0.0003 0.9998  +2.97
Er       0.6671 0.3337 0.0036  +2.97
Er       0.3337 0.6669 0.9961  +2.97
Er       0.0003 0.0003 0.5000  +2.97

Collinear spin orders in r²SCAN+U, polymorph S6, with the occupation matrices held (which in tests changed such energies by up to about a third): the lowest 12 of 12, each against parallel spins in its own supercell (rows of the matrix on the primitive cell)
supercell    spins     above parallel (meV a primitive cell)  gap (eV)
100/010/001  uuud      -0.012                                 4.21
100/010/002  uuudduud  -0.009                                 4.21
100/010/002  uuududdu  -0.005                                 4.21
100/010/002  uuuduudd  -0.005                                 4.21
100/010/001  uddu      -0.004                                 4.21
100/010/002  uuduuddu  -0.002                                 4.21
100/010/001  uudu      0.002                                  4.21
100/010/001  uudd      0.003                                  4.21
100/010/002  uudduddd  0.005                                  4.21
100/010/002  uuuuddud  0.006                                  4.21
100/010/001  uddd      0.008                                  4.21
100/010/002  uuuuuddd  0.010                                  4.21

The order that is called the lowest from here on, polymorph S6
uuud in 100/010/001

Heisenberg fit, E = −Σ J s·s′ over pairs of unit spins within 7.71 Å, polymorph S6: 12 orders, rms energy 0.007 meV, rms miss of an order that is left out 0.001 meV
pair   distance (Å)  pairs a cell  J (meV)  error (meV)
Er–Er  4.82–4.83     9             0.001    0.000
Er–Er  4.90–4.90     2             0.000    0.000
Er–Er  6.85–6.85     6             -0.001   0.000
Er–Er  6.90–6.91     6             0.000    0.000

Our DFT code, HSE06, polymorph S6, the lowest order, run in supercell 100/010/001
Crystal: 52 atoms, lattice volume = 592.637 Å³
Magnetization: 6.0000 μB (245.0000 up, 239.0000 down)
Absolute magnetization: 12.0653 μB (∫|ρ↑−ρ↓|, with the PAW one-centre terms)
E sigma→0 (E₀):  -127053.684509 eV

Our DFT code, HSE06, polymorph S6, a rival (uuuu in 100/010/001), run in supercell 100/010/001
Crystal: 52 atoms, lattice volume = 592.637 Å³
Magnetization: 12.0000 μB (248.0000 up, 236.0000 down)
Absolute magnetization: 12.0631 μB (∫|ρ↑−ρ↓|, with the PAW one-centre terms)
E sigma→0 (E₀):  -127053.684512 eV

That rival above the lowest order, polymorph S6. It is the closest among the orders that fit one supercell with the lowest, kept their moments before the hybrid and differ from it in the fitted pairs' alignments. The hybrid's difference is rounded to a hundredth of a meV
functional  meV a primitive cell
r²SCAN+U    0.012
HSE06       -0.000
other orders that lie below that rival in r²SCAN+U and weren't run in HSE06: 5, the nearest within 0.003 meV of the lowest

No Monte Carlo for polymorph S6, as the fit doesn't determine the couplings: the orders' rms energy is under a tenth of a meV
range of the orders' energies, a spin, over k_B (K): 0.0645

The lowest order after its own relaxation in r²SCAN+U+D4, polymorph S6
state         atoms  volume (Å³ an atom)  space group  E (eV)         gap (eV)  moments (μB)
lowest order  52     11.397               P-3m1        -127247.05309  4.196     Er +2.97,+2.97,+2.97,-2.97



Our DFT code, the run with spin–orbit coupling, polymorph S6. Fully relativistic potentials give this energy a zero of its own.
  R²SCAN+U gives a shell that isn't half full too little orbital moment, in an f shell by several times, so its orbital and total
  moments here are unreliable
Magnetization: |M| = 5.9068 μB,  M = (+5.9068, -0.0000, -0.0000) μB
E sigma→0 (E₀):  -127116.769827 eV
--- Hubbard shell moments (per corrected site; Tr N in electrons; μ in μ_B) ---
  shell 0 (Er): Tr N=10.9998  μ_S=(+2.8994, -0.0000, -0.0000)  μ_L=(+0.9658, -0.0000, +0.0000)  μ=(+3.8652, -0.0000, +0.0000)
  shell 1 (Er): Tr N=10.9993  μ_S=(+2.8997, -0.0000, -0.0000)  μ_L=(+0.9659, -0.0000, +0.0000)  μ=(+3.8656, -0.0000, +0.0000)
  shell 2 (Er): Tr N=10.9993  μ_S=(+2.8996, -0.0000, -0.0000)  μ_L=(+0.9658, -0.0000, +0.0000)  μ=(+3.8654, -0.0000, +0.0000)
  shell 3 (Er): Tr N=10.9949  μ_S=(-2.8986, +0.0000, -0.0000)  μ_L=(-1.0584, +0.0002, +0.0001)  μ=(-3.9570, +0.0002, +0.0001)

Our DFT code, high-frequency dielectric tensor by linear response in HSE06, polymorph S6, and the hybrid's share of exact exchange
  3.616    0.000   -0.000
  0.000    3.617    0.000
 -0.000    0.000    3.050
3 / trace = 3 / 10.283 = 0.292
Our DFT code warned that the k-mesh looks too coarse for this response.

On the structure relaxed in r2SCAN+EpsX+D4, polymorph S6 (52 atoms, P-3m1, 11.1 Å³ an atom). The gaps are between the points of a coarse k-mesh, and so are upper limits
method and order                E (eV)         gap (eV)  net moment (μB)  moments (μB)
r2SCAN+EpsX+D4, lowest order    -127202.00869  7.541     6.0              Er +2.98,+2.98,+2.98,-2.98
r2SCAN+EpsX+D4, parallel spins  -127202.00868  7.533     12.0             Er +2.98,+2.98,+2.98,+2.98
HSE06+D4, lowest order          -127064.36735  5.895     6.0              Er +2.97,+2.97,+2.97,-2.97

The lowest order's own cell after that relaxation, and its moments over 0.3 μB, polymorph S6
a =   8.2610  -0.0000  -0.0002  (Å; length 8.261)
b =  -4.1305   7.1543   0.0002  (Å; length 8.261)
c =  -0.0002   0.0001   9.7658  (Å; length 9.766)
element  fractional position   moment (μB)
Er       0.0005 0.0003 0.9999  +2.98
Er       0.6671 0.3337 0.0035  +2.98
Er       0.3338 0.6670 0.9962  +2.98
Er       0.0004 0.0003 0.4999  -2.98

Starting structure, polymorph S7, as r²SCAN+rVV10 relaxed it
atoms  volume (Å³ an atom)
52     11.296

Our DFT code, linear response in r²SCAN+U, polymorph S7, in a first state, with U in = Er 4.0 eV, cell repeated 1×1×1
Crystal: 52 atoms, lattice volume = 587.414 Å³
Er (atom 48 and its equivalents): n₀ = 10.9974, χ₀ = -0.0127 eV⁻¹, χ = -0.0126 eV⁻¹, U = 0.681 eV
Er (atom 49 and its equivalents): n₀ = 10.9949, χ₀ = -0.0127 eV⁻¹, χ = -0.0126 eV⁻¹, U = 0.760 eV
Er (atom 50 and its equivalents): n₀ = 10.9938, χ₀ = -0.0122 eV⁻¹, χ = -0.0120 eV⁻¹, U = 0.909 eV

Mean energy of the shell's filled levels (eV), polymorph S7, and the U at which r²SCAN+U meets HSE06: U in + (HSE06 − at U in) / (at U in + 1 − at U in)
element  measured from                      HSE06   at U in  at U in + 1  U (eV)
Er       the mean of the filled O p levels  -0.897  -1.239   -1.794       3.39

Our DFT code, linear response in r²SCAN+U, polymorph S7, in the lowest state of the search below, with U in = Er 3.39 eV, cell repeated 1×1×1
Crystal: 52 atoms, lattice volume = 587.414 Å³
Er (atom 48 and its equivalents): n₀ = 11.0000, χ₀ = -0.0142 eV⁻¹, χ = -0.0141 eV⁻¹, U = 0.543 eV
Er (atom 49 and its equivalents): n₀ = 10.9974, χ₀ = -0.0143 eV⁻¹, χ = -0.0142 eV⁻¹, U = 0.583 eV
Er (atom 50 and its equivalents): n₀ = 10.9982, χ₀ = -0.0137 eV⁻¹, χ = -0.0136 eV⁻¹, U = 0.638 eV

Mean energy of the shell's filled levels (eV), polymorph S7, and the U at which r²SCAN+U meets HSE06: U in + (HSE06 − at U in) / (at U in + 1 − at U in)
element  measured from                      HSE06  at U in  at U in + 1  U (eV)
Er       the mean of the filled O p levels  -0.9   -0.913   -1.471       3.37

U by element, polymorph S7. The U used comes from the state before the last search, as the mean over that element's sites, and the last column is how far it moves when recalculated in that search's lowest state
element  U used (eV)  from              change (eV)
Er       3.39         matched to HSE06  -0.02

Occupation-matrix control in r²SCAN+U, polymorph S7, Er with 11 electrons: 63 of 63 starts converged, and the lowest 41 end within 1 meV an ion of each other.
  
above lowest (eV an ion)  gap (eV)  moments (μB)
0.0000                    4.15      Er |m| 2.97 to 2.97

Our DFT code, U-ramping in r²SCAN+U, polymorph S7 (some columns)
ramp step   1: up U = 0.0000 eV  F+E_penalty+E_count = -127241.30673362 eV  (n_scf = 89, accepted)
ramp step   2: up U = 0.2500 eV  F+E_penalty+E_count = -127241.20240614 eV  (n_scf = 15, accepted)
ramp step   3: up U = 0.5000 eV  F+E_penalty+E_count = -127241.09914376 eV  (n_scf = 15, accepted)
ramp step   4: up U = 1.0000 eV  F+E_penalty+E_count = -127240.89559623 eV  (n_scf = 16, accepted)
ramp step   5: up U = 1.5000 eV  F+E_penalty+E_count = -127240.69568808 eV  (n_scf = 16, accepted)
ramp step   6: up U = 2.2500 eV  F+E_penalty+E_count = -127240.40188716 eV  (n_scf = 17, accepted)
ramp step   7: up U = 3.0000 eV  F+E_penalty+E_count = -127240.11446992 eV  (n_scf = 16, accepted)
ramp step   8: up U = 3.3900 eV  F+E_penalty+E_count = -127239.96725112 eV  (n_scf = 14, accepted)

The routes to the ground state at that U, polymorph S7. Each is named for its start, which the run is free to leave. The fillings tried have the nominal charge's count of electrons, or one within an electron of it. Where none of them beat the state that the search began with, an element's lowest filling is that state's
route                          E (eV)         gap (eV)  moments (μB)
lowest of all                  -127242.07509  4.152     Er +2.97,+2.97,+2.97,+2.97
each element's lowest filling  -127242.07508  4.152     Er +2.97,+2.97,+2.97,+2.97
Our code's search              -127241.97543  4.163     Er +2.97,-2.97,-2.98,+2.97
U-ramping                      -127239.95384  0.0       Er +2.97,-2.97,+2.95,+2.97

Unlike fillings after relaxation of the cell and atoms in r²SCAN+U+D4, polymorph S7. The spin orders are calculated on filling 1
state      atoms  volume (Å³ an atom)  space group  E (eV)         gap (eV)  moments (μB)
filling 1  52     11.392               R-3m         -127247.02293  4.049     Er +2.97,+2.97,+2.97,+2.97
filling 2  52     11.396               R-3m         -127246.92487  4.049     Er +2.97,+2.97,+2.98,+2.97

The same in HSE06+D4, polymorph S7
state      E (eV)         gap (eV)  moments (μB)
filling 1  -127064.37385  5.438     Er +2.97,+2.97,+2.97,+2.97
filling 2  -127064.26233  5.431     Er +2.97,+2.97,+2.98,+2.97

The primitive cell to which the supercells and wavevectors below refer, and its spins, polymorph S7
a =  -8.3525  -0.0000   0.0003  (Å; length 8.353)
b =   4.1762  -7.2331  -0.0000  (Å; length 8.352)
c =  -0.0003  -4.8223   9.8057  (Å; length 10.927)
element  fractional position   moment (μB)
Er       0.6655 0.3316 0.0021  +2.97
Er       0.9996 0.9998 0.9999  +2.97
Er       0.4996 0.9998 0.4999  +2.97
Er       0.3337 0.6679 0.9976  +2.97

Collinear spin orders in r²SCAN+U, polymorph S7, with the occupation matrices held (which in tests changed such energies by up to about a third): the lowest 11 of 11, each against parallel spins in its own supercell (rows of the matrix on the primitive cell)
supercell    spins     above parallel (meV a primitive cell)  gap (eV)
100/010/001  uudu      -0.012                                 4.04
100/010/002  uuduuudd  -0.008                                 4.04
100/010/002  uuuuuudu  -0.006                                 4.04
101/010/002  uuuudddd  -0.006                                 4.04
100/010/001  uduu      -0.004                                 4.04
100/010/001  uudd      -0.004                                 4.04
100/010/002  uuduuddu  0.000                                  4.04
100/010/002  uududuud  0.003                                  4.04
100/010/002  uuuududd  0.004                                  4.04
100/010/001  uuud      0.009                                  4.04
100/010/001  uddu      0.012                                  4.04

The order that is called the lowest from here on, polymorph S7
uudu in 100/010/001

Heisenberg fit, E = −Σ J s·s′ over pairs of unit spins within 7.72 Å, polymorph S7: 11 orders, rms energy 0.007 meV, rms miss of an order that is left out 0.007 meV
pair   distance (Å)  pairs a cell  J (meV)         error (meV)
Er–Er  4.82–4.82     9             0.000           0.000
Er–Er  4.88–4.88     2             not determined
Er–Er  6.88–6.89     12            not determined

Our DFT code, HSE06, polymorph S7, the lowest order, run in supercell 100/010/001
Crystal: 52 atoms, lattice volume = 592.410 Å³
Magnetization: 6.0000 μB (245.0000 up, 239.0000 down)
Absolute magnetization: 12.0644 μB (∫|ρ↑−ρ↓|, with the PAW one-centre terms)
E sigma→0 (E₀):  -127053.657028 eV

Our DFT code, HSE06, polymorph S7, a rival (uuuu in 100/010/001), run in supercell 100/010/001
Crystal: 52 atoms, lattice volume = 592.410 Å³
Magnetization: 12.0000 μB (248.0000 up, 236.0000 down)
Absolute magnetization: 12.0622 μB (∫|ρ↑−ρ↓|, with the PAW one-centre terms)
E sigma→0 (E₀):  -127053.657032 eV

That rival above the lowest order, polymorph S7. It is the closest among the orders that fit one supercell with the lowest, kept their moments before the hybrid and differ from it in the fitted pairs' alignments. The hybrid's difference is rounded to a hundredth of a meV
functional  meV a primitive cell
r²SCAN+U    0.012
HSE06       -0.000
other orders that lie below that rival in r²SCAN+U and weren't run in HSE06: 5, the nearest within 0.004 meV of the lowest

No Monte Carlo for polymorph S7, as the fit doesn't determine the couplings: the orders' rms energy is under a tenth of a meV
range of the orders' energies, a spin, over k_B (K): 0.0678

The lowest order after its own relaxation in r²SCAN+U+D4, polymorph S7
state         atoms  volume (Å³ an atom)  space group  E (eV)         gap (eV)  moments (μB)
lowest order  52     11.392               R-3m         -127247.02294  4.049     Er +2.97,+2.97,-2.97,+2.97



Our DFT code, the run with spin–orbit coupling, polymorph S7. Fully relativistic potentials give this energy a zero of its own.
  R²SCAN+U gives a shell that isn't half full too little orbital moment, in an f shell by several times, so its orbital and total
  moments here are unreliable
Magnetization: |M| = 5.8969 μB,  M = (+5.8969, -0.0000, +0.0001) μB
E sigma→0 (E₀):  -127116.743658 eV
--- Hubbard shell moments (per corrected site; Tr N in electrons; μ in μ_B) ---
  shell 0 (Er): Tr N=11.0001  μ_S=(+2.8994, -0.0000, -0.0000)  μ_L=(+0.9654, -0.0000, +0.0000)  μ=(+3.8648, -0.0000, -0.0000)
  shell 1 (Er): Tr N=10.9976  μ_S=(+2.9004, -0.0000, +0.0000)  μ_L=(+0.9663, +0.0000, -0.0000)  μ=(+3.8667, +0.0000, -0.0000)
  shell 2 (Er): Tr N=10.9979  μ_S=(-2.9001, +0.0000, -0.0000)  μ_L=(-0.9666, +0.0000, -0.0002)  μ=(-3.8667, +0.0000, -0.0002)
  shell 3 (Er): Tr N=10.9982  μ_S=(+2.8959, -0.0000, +0.0001)  μ_L=(+1.0323, -0.0003, +0.0007)  μ=(+3.9282, -0.0003, +0.0008)

Our DFT code, high-frequency dielectric tensor by linear response in HSE06, polymorph S7, and the hybrid's share of exact exchange
  3.617    0.000    0.000
  0.000    3.617   -0.000
  0.000   -0.000    3.052
3 / trace = 3 / 10.286 = 0.292
Our DFT code warned that the k-mesh looks too coarse for this response.

On the structure relaxed in r2SCAN+EpsX+D4, polymorph S7 (52 atoms, R-3m, 11.095 Å³ an atom). The gaps are between the points of a coarse k-mesh, and so are upper limits
method and order                E (eV)         gap (eV)  net moment (μB)  moments (μB)
r2SCAN+EpsX+D4, lowest order    -127201.97849  7.522     6.0              Er +2.98,+2.99,-2.98,+2.98
r2SCAN+EpsX+D4, parallel spins  -127201.97848  7.513     12.0             Er +2.98,+2.99,+2.98,+2.98
HSE06+D4, lowest order          -127064.33433  5.704     6.0              Er +2.97,+2.97,-2.97,+2.97

The lowest order's own cell after that relaxation, and its moments over 0.3 μB, polymorph S7
a =  -8.2596  -0.0000  -0.0000  (Å; length 8.260)
b =   4.1298  -7.1530  -0.0000  (Å; length 8.260)
c =   0.0000  -4.7686   9.7649  (Å; length 10.867)
element  fractional position   moment (μB)
Er       0.6655 0.3316 0.0021  +2.98
Er       0.9996 0.9998 0.9999  +2.98
Er       0.4996 0.9998 0.4999  -2.98
Er       0.3337 0.6679 0.9976  +2.98

Starting structure, polymorph S8, as r²SCAN+rVV10 relaxed it
atoms  volume (Å³ an atom)
26     11.226

Our DFT code, linear response in r²SCAN+U, polymorph S8, in a first state, with U in = Er 4.0 eV, cell repeated 1×1×1
Crystal: 26 atoms, lattice volume = 291.882 Å³
Er (atom 24 and its equivalents): n₀ = 10.9964, χ₀ = -0.0127 eV⁻¹, χ = -0.0126 eV⁻¹, U = 0.713 eV

Mean energy of the shell's filled levels (eV), polymorph S8, and the U at which r²SCAN+U meets HSE06: U in + (HSE06 − at U in) / (at U in + 1 − at U in)
element  measured from                      HSE06   at U in  at U in + 1  U (eV)
Er       the mean of the filled O p levels  -1.022  -1.374   -1.927       3.37

Our DFT code, linear response in r²SCAN+U, polymorph S8, in the lowest state of the search below, with U in = Er 3.37 eV, cell repeated 1×1×1
Crystal: 26 atoms, lattice volume = 291.882 Å³
Er (atom 24 and its equivalents): n₀ = 10.9990, χ₀ = -0.0142 eV⁻¹, χ = -0.0141 eV⁻¹, U = 0.542 eV

Mean energy of the shell's filled levels (eV), polymorph S8, and the U at which r²SCAN+U meets HSE06: U in + (HSE06 − at U in) / (at U in + 1 − at U in)
element  measured from                      HSE06   at U in  at U in + 1  U (eV)
Er       the mean of the filled O p levels  -1.022  -1.021   -1.579       3.37

U by element, polymorph S8. The U used comes from the state before the last search, as the mean over that element's sites, and the last column is how far it moves when recalculated in that search's lowest state
element  U used (eV)  from              change (eV)
Er       3.37         matched to HSE06  0.0

Occupation-matrix control in r²SCAN+U, polymorph S8, Er with 11 electrons: 63 of 63 starts converged, and the lowest 40 end within 1 meV an ion of each other.
  
above lowest (eV an ion)  gap (eV)  moments (μB)
0.0000                    4.16      Er +2.97,+2.97

Our DFT code, U-ramping in r²SCAN+U, polymorph S8 (some columns)
ramp step   1: up U = 0.0000 eV  F+E_penalty+E_count = -63621.17043222 eV  (n_scf = 30, accepted)
ramp step   2: up U = 0.2500 eV  F+E_penalty+E_count = -63621.14500097 eV  (n_scf = 10, accepted)
ramp step   3: up U = 0.5000 eV  F+E_penalty+E_count = -63621.12022898 eV  (n_scf = 10, accepted)
ramp step   4: up U = 1.0000 eV  F+E_penalty+E_count = -63621.07253930 eV  (n_scf = 11, accepted)
ramp step   5: up U = 1.5000 eV  F+E_penalty+E_count = -63621.02713256 eV  (n_scf = 11, accepted)
ramp step   6: up U = 2.2500 eV  F+E_penalty+E_count = -63620.96285716 eV  (n_scf = 12, accepted)
ramp step   7: up U = 3.0000 eV  F+E_penalty+E_count = -63620.90265102 eV  (n_scf = 11, accepted)
ramp step   8: up U = 3.3700 eV  F+E_penalty+E_count = -63620.87428771 eV  (n_scf = 9, accepted)

The routes to the ground state at that U, polymorph S8. Each is named for its start, which the run is free to leave. The fillings tried have the nominal charge's count of electrons, or one within an electron of it. Where none of them beat the state that the search began with, an element's lowest filling is that state's
route                          E (eV)        gap (eV)  moments (μB)
lowest of all                  -63620.87429  4.159     Er +2.97,+2.97
each element's lowest filling  -63620.87429  4.158     Er +2.97,+2.97
Our code's search              -63620.87429  4.159     Er +2.97,+2.97
U-ramping                      -63620.87429  4.159     Er +2.97,+2.97

Unlike fillings after relaxation of the cell and atoms in r²SCAN+U+D4, polymorph S8. The spin orders are calculated on filling 1
state      atoms  volume (Å³ an atom)  space group  E (eV)      gap (eV)  moments (μB)
filling 1  26     11.318               R-3m         -63623.403  4.159     Er +2.97,+2.97
filling 2  26     11.318               R-3m         -63623.403  4.159     Er +2.97,+2.97

The primitive cell to which the supercells and wavevectors below refer, and its spins, polymorph S8
a =  -0.0002  -4.8152   4.8831  (Å; length 6.858)
b =   4.1703   2.4083   4.8837  (Å; length 6.859)
c =  -4.1709   2.4085   4.8841  (Å; length 6.859)
element  fractional position   moment (μB)
Er       0.6643 0.6647 0.6644  +2.97
Er       0.3350 0.3353 0.3351  +2.97

Collinear spin orders in r²SCAN+U, polymorph S8, with the occupation matrices held (which in tests changed such energies by up to about a third): the lowest 10 of 10, each against parallel spins in its own supercell (rows of the matrix on the primitive cell)
supercell    spins   above parallel (meV a primitive cell)  gap (eV)
101/011/002  uddu    -0.016                                 4.13
102/012/003  uuduud  -0.011                                 4.13
102/012/003  uududd  -0.008                                 4.13
101/011/002  uudd    -0.007                                 4.13
102/012/003  uuuddu  -0.007                                 4.13
102/012/003  uuuddd  -0.004                                 4.13
100/010/003  ududdu  -0.003                                 4.13
100/010/003  uuuddd  -0.002                                 4.13
100/010/003  uuudud  -0.000                                 4.12
100/010/001  ud      0.003                                  4.13

The order that is called the lowest from here on, polymorph S8
uu in 100/010/001
It lies 0.016 meV a primitive cell above uddu in 101/011/002, and is taken because a near-tie goes to the earlier supercell in a fixed list, and to parallel spins.

Heisenberg fit, E = −Σ J s·s′ over pairs of unit spins within 7.71 Å, polymorph S8: 10 orders, rms energy 0.007 meV, rms miss of an order that is left out 0.002 meV
pair   distance (Å)  pairs a cell  J (meV)  error (meV)
Er–Er  4.82–4.82     4             0.001    0.000
Er–Er  6.86–6.86     6             -0.001   0.000
Er–Er  6.90–6.90     3             -0.001   0.000

Our DFT code, HSE06, polymorph S8, the lowest order, run in supercell 100/010/001
Crystal: 26 atoms, lattice volume = 294.256 Å³
Magnetization: 6.0000 μB (124.0000 up, 118.0000 down)
Absolute magnetization: 6.0306 μB (∫|ρ↑−ρ↓|, with the PAW one-centre terms)
E sigma→0 (E₀):  -63526.711906 eV

Our DFT code, HSE06, polymorph S8, a rival (ud in 100/010/001), run in supercell 100/010/001
Crystal: 26 atoms, lattice volume = 294.256 Å³
Magnetization: 0.0000 μB (121.0000 up, 121.0000 down)
Absolute magnetization: 6.0301 μB (∫|ρ↑−ρ↓|, with the PAW one-centre terms)
E sigma→0 (E₀):  -63526.711908 eV

That rival above the lowest order, polymorph S8. It is the closest among the orders that fit one supercell with the lowest, kept their moments before the hybrid and differ from it in the fitted pairs' alignments. The hybrid's difference is rounded to a hundredth of a meV
functional  meV a primitive cell
r²SCAN+U    0.003
HSE06       -0.000
other orders that lie below that rival in r²SCAN+U and weren't run in HSE06: 9, the nearest within 0.000 meV of the lowest

No Monte Carlo for polymorph S8, as the fit doesn't determine the couplings: the orders' rms energy is under a tenth of a meV
range of the orders' energies, a spin, over k_B (K): 0.111

The lowest order after its own relaxation in r²SCAN+U+D4, polymorph S8
state         atoms  volume (Å³ an atom)  space group  E (eV)      gap (eV)  moments (μB)
lowest order  26     11.318               R-3m         -63623.403  4.159     Er +2.97,+2.97



Our DFT code, the run with spin–orbit coupling, polymorph S8. Fully relativistic potentials give this energy a zero of its own.
  R²SCAN+U gives a shell that isn't half full too little orbital moment, in an f shell by several times, so its orbital and total
  moments here are unreliable
Magnetization: |M| = 5.9023 μB,  M = (+5.9023, +0.0000, +0.0000) μB
E sigma→0 (E₀):  -63558.373156 eV
--- Hubbard shell moments (per corrected site; Tr N in electrons; μ in μ_B) ---
  shell 0 (Er): Tr N=10.9989  μ_S=(+2.8996, -0.0000, +0.0000)  μ_L=(+0.9657, -0.0000, -0.0000)  μ=(+3.8652, -0.0000, -0.0000)
  shell 1 (Er): Tr N=10.9989  μ_S=(+2.8996, +0.0000, +0.0000)  μ_L=(+0.9657, -0.0000, +0.0000)  μ=(+3.8652, -0.0000, +0.0000)

Our DFT code, high-frequency dielectric tensor by linear response in HSE06, polymorph S8, and the hybrid's share of exact exchange
  3.614   -0.000   -0.000
 -0.000    3.614    0.000
 -0.000    0.000    3.084
3 / trace = 3 / 10.312 = 0.291
Our DFT code warned that the k-mesh looks too coarse for this response.

On the structure relaxed in r2SCAN+EpsX+D4, polymorph S8 (26 atoms, R-3m, 11.034 Å³ an atom). The gaps are between the points of a coarse k-mesh, and so are upper limits
method and order              E (eV)        gap (eV)  net moment (μB)  moments (μB)
r2SCAN+EpsX+D4, lowest order  -63600.94878  7.365     6.0              Er +2.98,+2.98
HSE06+D4, lowest order        -63532.03704  5.666     6.0              Er +2.97,+2.97

The lowest order's own cell after that relaxation, and its moments over 0.3 μB, polymorph S8
a =   0.0000  -4.7625   4.8681  (Å; length 6.810)
b =   4.1245   2.3812   4.8681  (Å; length 6.810)
c =  -4.1245   2.3813   4.8681  (Å; length 6.810)
element  fractional position   moment (μB)
Er       0.6645 0.6649 0.6647  +2.98
Er       0.3348 0.3351 0.3349  +2.98
